# An interface by DFT for S15: GeRh8Au3

Its self-consistent runs, the preliminary ones and those for corrections included. Energies and band edges depend on the program, functional, cutoff and k-points. This build of our DFT code has its own zero of energy, so its totals and levels can't be compared with an earlier build's, and its gaps can differ too
| Program | Functional | Cutoff (eV) | Cell | Å³/atom | k-points | Energy (eV) | Pressure (GPa) | Largest force (eV/Å) |
| --- | --- | --- | --- | --- | --- | --- | --- | --- |
| Our DFT code | r2scan | 500 | Rh16Au6Ge2 | 14.546 | 10 | −163.84201 | 2.361 | 0.0831 |
| Our DFT code | r2scan | 500 | Rh16Au6Ge2 | 14.699 | 21 | −163.90146 | −0.004 | 0.0026 |
| Our DFT code | r2scan | 500 | Rh16Au6Ge2 | 14.699 | 45 | −163.90814 | −0.010 | 0.0447 |
| Our DFT code | r2scan | 500 | Pd1 | 14.716 | 29 | −4.10671 | 3.460 | 0.0000 |
| Our DFT code | r2scan | 500 | Pd1 | 14.918 | 195 | −4.12860 | −0.004 | 0.0000 |
| Our DFT code | r2scan | 500 | Pd1 | 14.925 | 413 | −4.12691 | 0.003 | 0.0000 |
| Our DFT code | r2scan | 500 | Au6Rh16Ge2 | 22.285 | 21 | −162.07020 | −0.959 | 0.1155 |
| Our DFT code | r2scan | 500 | Au6Rh16Ge2 | 22.285 | 36 | −162.06162 | −0.958 | 0.1218 |
| Our DFT code | r2scan | 500 | Rh16Au6Ge2 | 14.699 | 162 | −163.90461 | 0.038 | 0.0278 |
| Our DFT code | r2scan | 500 | Au6Rh16Ge2 | 22.285 | 21 | −162.07114 | −0.940 | 0.0077 |
| Our DFT code | r2scan | 500 | Pd6 | 30.615 | 36 | −23.08228 | −1.210 | 0.0020 |
| Our DFT code | r2scan | 500 | Pd6 | 30.615 | 66 | −23.08918 | −1.219 | 0.0055 |
| Our DFT code | r2scan | 500 | Pd1 | 14.925 | 3582 | −4.12461 | 0.112 | 0.0000 |
| Our DFT code | r2scan | 500 | Pd6 | 30.195 | 36 | −23.10839 | −1.066 | 0.0126 |
| Our DFT code | r2scan | 500 | Au6Rh16Ge2Pd12 | 19.858 | 15 | −211.12198 | −0.472 | 0.0318 |
| Our DFT code | r2scan | 500 | Au6Rh16Ge2Pd12 | 19.858 | 28 | −211.11453 | −0.484 | 0.0302 |
| Our DFT code | r2scan | 500 | Au6Rh16Ge2 | 29.787 | 28 | −162.06344 | −0.707 | 0.0336 |
| Our DFT code | r2scan | 500 | Pd12 | 59.574 | 28 | −46.24179 | −0.549 | 0.0125 |
| Our DFT code | r2scan | 500 | Au6Rh16Ge2Pd12 | 19.855 | 15 | −211.04817 | −0.570 | 0.0419 |
| Our DFT code | r2scan | 500 | Au6Rh16Ge2Pd12 | 19.855 | 28 | −211.03297 | −0.559 | 0.0328 |
| Our DFT code | r2scan | 500 | Au6Rh16Ge2 | 29.783 | 28 | −162.06344 | −0.707 | 0.0336 |
| Our DFT code | r2scan | 500 | Pd12 | 59.566 | 28 | −46.24179 | −0.549 | 0.0125 |
